# A pull to the peak of the stress for F1-1: TaBi6SbF40

Its self-consistent runs, the preliminary ones and those for corrections included. Energies and band edges depend on the cutoff and k-points, and different programs and functionals share no zero. A gap that is reported also takes in k-points off these meshes
| Program | Functional | Cutoff (eV) | Cell | Å³/atom | k-points | Energy (eV) | Band edges on its mesh (eV) | Pressure (GPa) | Largest force (eV/Å) |
| --- | --- | --- | --- | --- | --- | --- | --- | --- | --- |
| Our DFT code | r2scan+rvv10 | 500 | Bi6Ta1Sb1F40 | 13.644 | 10 | −123250.38580 | 1.0696 3.6840 | −0.001 | 0.0020 |
| Our DFT code | r2scan+rvv10 | 500 | Bi6Ta1Sb1F40 | 13.644 | 36 | −123250.38585 | 1.0722 3.6840 | −0.001 | 0.0020 |
| Our DFT code | r2scan+rvv10 | 500 | Bi6Ta1Sb1F40 | 13.704 | 16 | −123250.37849 | 1.0144 3.6370 | −0.051 | 0.0018 |
| Our DFT code | r2scan+rvv10 | 500 | Bi6Ta1Sb1F40 | 13.841 | 16 | −123250.37178 | 0.8963 3.5143 | −0.278 | 0.0018 |
| Our DFT code | r2scan+rvv10 | 500 | Bi6Ta1Sb1F40 | 13.841 | 16 | −123250.37326 | 0.8804 3.5191 | −0.251 | 0.0009 |
| Our DFT code | r2scan+rvv10 | 500 | Bi6Ta1Sb1F40 | 13.703 | 16 | −123250.36953 | 1.0229 3.6397 | −0.032 | 0.0019 |
| Our DFT code | r2scan+rvv10 | 500 | Bi6Ta1Sb1F40 | 13.703 | 16 | −123250.37206 | 1.0152 3.6321 | −0.086 | 0.0029 |
| Our DFT code | r2scan+rvv10 | 500 | Bi6Ta1Sb1F40 | 13.703 | 16 | −123250.37161 | 1.0153 3.6369 | −0.051 | 0.0016 |
| Our DFT code | r2scan+rvv10 | 500 | Bi6Ta1Sb1F40 | 13.746 | 16 | −123250.37900 | 0.9742 3.6004 | −0.115 | 0.0010 |
| Our DFT code | r2scan+rvv10 | 500 | Bi6Ta1Sb1F40 | 13.743 | 16 | −123250.37902 | 0.9768 3.6028 | −0.110 | 0.0014 |
| Our DFT code | r2scan+rvv10 | 500 | Bi6Ta1Sb1F40 | 14.036 | 16 | −123250.29018 | 0.7255 3.3724 | −0.315 | 0.0020 |
| Our DFT code | r2scan+rvv10 | 500 | Bi6Ta1Sb1F40 | 14.064 | 16 | −123250.29046 | 0.7014 3.3494 | −0.353 | 0.0018 |
| Our DFT code | r2scan+rvv10 | 500 | Bi6Ta1Sb1F40 | 14.483 | 16 | −123250.07235 | 0.3718 3.0404 | −0.455 | 0.0008 |
| Our DFT code | r2scan+rvv10 | 500 | Bi6Ta1Sb1F40 | 14.527 | 16 | −123250.07302 | 0.3341 3.0057 | −0.512 | 0.0013 |
| Our DFT code | r2scan+rvv10 | 500 | Bi6Ta1Sb1F40 | 14.985 | 16 | −123249.81083 | 0.0004 2.6906 | −0.480 | 0.0004 |
| Our DFT code | r2scan+rvv10 | 500 | Bi6Ta1Sb1F40 | 15.039 | 16 | −123249.81180 | −0.0412 2.6513 | −0.523 | 0.0010 |
| Our DFT code | r2scan+rvv10 | 500 | Bi6Ta1Sb1F40 | 15.052 | 16 | −123249.81182 | −0.0517 2.6417 | −0.533 | 0.0003 |
| Our DFT code | r2scan+rvv10 | 500 | Bi6Ta1Sb1F40 | 15.575 | 16 | −123249.61476 | −0.4210 2.2969 | −0.197 | 0.0006 |
| Our DFT code | r2scan+rvv10 | 500 | Bi6Ta1Sb1F40 | 15.743 | 16 | −123249.62263 | −0.5568 2.1870 | −0.323 | 0.0011 |
| Our DFT code | r2scan+rvv10 | 500 | Bi6Ta1Sb1F40 | 15.758 | 16 | −123249.62411 | −0.5710 2.1774 | −0.328 | 0.0004 |
| Our DFT code | r2scan+rvv10 | 500 | Bi6Ta1Sb1F40 | 15.757 | 16 | −123249.62584 | −0.5742 2.1796 | −0.312 | 0.0019 |
| Our DFT code | r2scan+rvv10 | 500 | Bi6Ta1Sb1F40 | 15.749 | 16 | −123249.62594 | −0.5689 2.1848 | −0.305 | 0.0008 |
| Our DFT code | r2scan+rvv10 | 500 | Bi6Ta1Sb1F40 | 14.790 | 16 | −123249.94407 | 0.1362 2.8212 | −0.557 | 0.0016 |
| Our DFT code | r2scan+rvv10 | 500 | Bi6Ta1Sb1F40 | 14.780 | 16 | −123249.94408 | 0.1444 2.8287 | −0.547 | 0.0010 |
| Our DFT code | r2scan+rvv10 | 500 | Bi6Ta1Sb1F40 | 15.314 | 16 | −123249.70048 | −0.2337 2.4666 | −0.335 | 0.0014 |
| Our DFT code | r2scan+rvv10 | 500 | Bi6Ta1Sb1F40 | 15.421 | 16 | −123249.70459 | −0.3234 2.3946 | −0.400 | 0.0021 |
| Our DFT code | r2scan+rvv10 | 500 | Bi6Ta1Sb1F40 | 15.445 | 16 | −123249.70586 | −0.3461 2.3796 | −0.406 | 0.0002 |
| Our DFT code | r2scan+rvv10 | 500 | Bi6Ta1Sb1F40 | 15.449 | 16 | −123249.70715 | −0.3553 2.3786 | −0.387 | 0.0023 |
| Our DFT code | r2scan+rvv10 | 500 | Bi6Ta1Sb1F40 | 15.440 | 16 | −123249.70734 | −0.3491 2.3850 | −0.380 | 0.0010 |
| Our DFT code | r2scan+rvv10 | 500 | Bi6Ta1Sb1F40 | 14.654 | 16 | −123250.00951 | 0.2383 2.9162 | −0.535 | 0.0005 |
